# A pull to the peak of the stress for F1-1: Rb3Li2Tl2Ag2Sb9O27

Its self-consistent runs, the preliminary ones and those for corrections included. Energies and band edges depend on the cutoff and k-points, and different programs and functionals share no zero. A gap that is reported also takes in k-points off these meshes
| Program | Functional | Cutoff (eV) | Cell | Å³/atom | k-points | Energy (eV) | Band edges on its mesh (eV) | Pressure (GPa) | Largest force (eV/Å) |
| --- | --- | --- | --- | --- | --- | --- | --- | --- | --- |
| Our DFT code | r2scan+rvv10 | 500 | Rb3Li2Tl2Ag2Sb9O27 | 14.194 | 10 | −122169.91824 | 7.8963 9.5594 | −0.005 | 0.0036 |
| Our DFT code | r2scan+rvv10 | 500 | Rb3Li2Tl2Ag2Sb9O27 | 14.194 | 38 | −122169.91853 | 7.8962 9.5594 | −0.005 | 0.0036 |
| Our DFT code | r2scan+rvv10 | 500 | Rb3Li2Tl2Ag2Sb9O27 | 14.256 | 18 | −122169.89873 | 7.7903 9.5281 | 0.056 | 0.0007 |
| Our DFT code | r2scan+rvv10 | 500 | Rb3Li2Tl2Ag2Sb9O27 | 14.399 | 18 | −122169.85542 | 7.5796 9.3219 | −1.081 | 0.0011 |
| Our DFT code | r2scan+rvv10 | 500 | Rb3Li2Tl2Ag2Sb9O27 | 14.399 | 18 | −122169.86631 | 7.6691 9.2979 | −1.087 | 0.0005 |
| Our DFT code | r2scan+rvv10 | 500 | Rb3Li2Tl2Ag2Sb9O27 | 14.255 | 18 | −122169.87435 | 7.7780 9.5268 | 0.075 | 0.0006 |
| Our DFT code | r2scan+rvv10 | 500 | Rb3Li2Tl2Ag2Sb9O27 | 14.255 | 18 | −122169.89959 | 7.7788 9.5184 | −0.040 | 0.0021 |
| Our DFT code | r2scan+rvv10 | 500 | Rb3Li2Tl2Ag2Sb9O27 | 14.255 | 18 | −122169.88829 | 7.7938 9.5296 | 0.080 | 0.0023 |
| Our DFT code | r2scan+rvv10 | 500 | Rb3Li2Tl2Ag2Sb9O27 | 14.293 | 18 | −122169.90220 | 7.7501 9.4673 | −0.272 | 0.0024 |
| Our DFT code | r2scan+rvv10 | 500 | Rb3Li2Tl2Ag2Sb9O27 | 14.292 | 18 | −122169.90219 | 7.7503 9.4679 | −0.269 | 0.0027 |
| Our DFT code | r2scan+rvv10 | 500 | Rb3Li2Tl2Ag2Sb9O27 | 14.291 | 18 | −122169.90220 | 7.7509 9.4697 | −0.263 | 0.0011 |
| Our DFT code | r2scan+rvv10 | 500 | Rb3Li2Tl2Ag2Sb9O27 | 14.292 | 18 | −122169.90220 | 7.7505 9.4682 | −0.272 | 0.0014 |
| Our DFT code | r2scan+rvv10 | 500 | Rb3Li2Tl2Ag2Sb9O27 | 14.581 | 18 | −122169.67173 | 7.3131 9.1999 | −0.898 | 0.0008 |
| Our DFT code | r2scan+rvv10 | 500 | Rb3Li2Tl2Ag2Sb9O27 | 14.598 | 18 | −122169.67231 | 7.2921 9.1772 | −1.015 | 0.0019 |
| Our DFT code | r2scan+rvv10 | 500 | Rb3Li2Tl2Ag2Sb9O27 | 14.993 | 18 | −122169.00685 | 6.7410 8.8024 | −1.481 | 0.0055 |
| Our DFT code | r2scan+rvv10 | 500 | Rb3Li2Tl2Ag2Sb9O27 | 15.036 | 18 | −122169.01193 | 6.6989 8.7483 | −1.735 | 0.0089 |
| Our DFT code | r2scan+rvv10 | 500 | Rb3Li2Tl2Ag2Sb9O27 | 15.041 | 18 | −122169.01263 | 6.6933 8.7426 | −1.767 | 0.0053 |
| Our DFT code | r2scan+rvv10 | 500 | Rb3Li2Tl2Ag2Sb9O27 | 15.043 | 18 | −122169.01382 | 6.6886 8.7410 | −1.785 | 0.0038 |
| Our DFT code | r2scan+rvv10 | 500 | Rb3Li2Tl2Ag2Sb9O27 | 15.038 | 18 | −122169.01391 | 6.6923 8.7475 | −1.741 | 0.0065 |
| Our DFT code | r2scan+rvv10 | 500 | Rb3Li2Tl2Ag2Sb9O27 | 15.466 | 18 | −122168.24169 | 6.3930 8.5396 | −0.600 | 0.0079 |
| Our DFT code | r2scan+rvv10 | 500 | Rb3Li2Tl2Ag2Sb9O27 | 15.538 | 18 | −122168.29920 | 6.3342 8.4460 | −1.059 | 0.0085 |
| Our DFT code | r2scan+rvv10 | 500 | Rb3Li2Tl2Ag2Sb9O27 | 15.603 | 18 | −122168.31943 | 6.2828 8.3666 | −1.420 | 0.0055 |
| Our DFT code | r2scan+rvv10 | 500 | Rb3Li2Tl2Ag2Sb9O27 | 15.608 | 18 | −122168.32847 | 6.2799 8.3568 | −1.494 | 0.0084 |
| Our DFT code | r2scan+rvv10 | 500 | Rb3Li2Tl2Ag2Sb9O27 | 15.554 | 18 | −122168.36740 | 6.3163 8.3829 | −1.556 | 0.0027 |
| Our DFT code | r2scan+rvv10 | 500 | Rb3Li2Tl2Ag2Sb9O27 | 15.461 | 18 | −122168.39396 | 6.3811 8.4542 | −1.416 | 0.0049 |
| Our DFT code | r2scan+rvv10 | 500 | Rb3Li2Tl2Ag2Sb9O27 | 15.394 | 18 | −122168.40387 | 6.4301 8.5155 | −1.224 | 0.0047 |
| Our DFT code | r2scan+rvv10 | 500 | Rb3Li2Tl2Ag2Sb9O27 | 15.377 | 18 | −122168.40547 | 6.4419 8.5304 | −1.177 | 0.0034 |
| Our DFT code | r2scan+rvv10 | 500 | Rb3Li2Tl2Ag2Sb9O27 | 14.819 | 18 | −122169.38480 | 6.9678 8.9582 | −1.483 | 0.0090 |
| Our DFT code | r2scan+rvv10 | 500 | Rb3Li2Tl2Ag2Sb9O27 | 14.810 | 18 | −122169.38502 | 6.9799 8.9719 | −1.420 | 0.0063 |
| Our DFT code | r2scan+rvv10 | 500 | Rb3Li2Tl2Ag2Sb9O27 | 15.254 | 18 | −122168.58478 | 6.5422 8.5471 | −1.821 | 0.0058 |
| Our DFT code | r2scan+rvv10 | 500 | Rb3Li2Tl2Ag2Sb9O27 | 15.253 | 18 | −122168.59443 | 6.5390 8.5565 | −1.785 | 0.0055 |
| Our DFT code | r2scan+rvv10 | 500 | Rb3Li2Tl2Ag2Sb9O27 | 15.256 | 18 | −122168.60494 | 6.5326 8.5614 | −1.775 | 0.0051 |
| Our DFT code | r2scan+rvv10 | 500 | Rb3Li2Tl2Ag2Sb9O27 | 15.262 | 18 | −122168.60207 | 6.5267 8.5484 | −1.827 | 0.0111 |
| Our DFT code | r2scan+rvv10 | 500 | Rb3Li2Tl2Ag2Sb9O27 | 15.262 | 18 | −122168.60282 | 6.5272 8.5476 | −1.833 | 0.0033 |
| Our DFT code | r2scan+rvv10 | 500 | Rb3Li2Tl2Ag2Sb9O27 | 15.255 | 18 | −122168.60534 | 6.5298 8.5545 | −1.799 | 0.0113 |
| Our DFT code | r2scan+rvv10 | 500 | Rb3Li2Tl2Ag2Sb9O27 | 15.235 | 18 | −122168.61296 | 6.5390 8.5695 | −1.731 | 0.0054 |
| Our DFT code | r2scan+rvv10 | 500 | Rb3Li2Tl2Ag2Sb9O27 | 15.225 | 18 | −122168.61648 | 6.5434 8.5789 | −1.690 | 0.0056 |
| Our DFT code | r2scan+rvv10 | 500 | Rb3Li2Tl2Ag2Sb9O27 | 14.924 | 18 | −122169.20830 | 6.8219 8.8577 | −1.619 | 0.0092 |
| Our DFT code | r2scan+rvv10 | 500 | Rb3Li2Tl2Ag2Sb9O27 | 14.919 | 18 | −122169.20837 | 6.8287 8.8651 | −1.583 | 0.0108 |
| Our DFT code | r2scan+rvv10 | 500 | Rb3Li2Tl2Ag2Sb9O27 | 15.135 | 18 | −122168.81277 | 6.6124 8.6507 | −1.871 | 0.0060 |
| Our DFT code | r2scan+rvv10 | 500 | Rb3Li2Tl2Ag2Sb9O27 | 15.126 | 18 | −122168.81306 | 6.6215 8.6621 | −1.824 | 0.0063 |
